# A search for hops corrected by DFT for F1-1: FeCuNiO3

Its self-consistent runs
| Program | Functional | Cutoff (eV) | Cell | Å³/atom | k-points | Energy (eV) | Pressure (GPa) | Largest force (eV/Å) |
| --- | --- | --- | --- | --- | --- | --- | --- | --- |
| VASP | r2scan+rvv10 (spin, charge -1) | 600 | Cu15Ni16Fe16O48 | 10.600 | 5 | −985.55888 | 1.200 | 1.0871 |
| VASP | r2scan+rvv10 (spin, charge -1) | 600 | Cu15Ni16Fe16O48 | 10.600 | 5 | −985.62901 | 1.570 | 1.6535 |
| VASP | r2scan+rvv10 (spin, charge -1) | 600 | Cu15Ni16Fe16O48 | 10.600 | 5 | −985.57282 | 1.425 | 1.0171 |
| VASP | r2scan+rvv10 (spin, charge -1) | 600 | Cu15Ni16Fe16O48 | 10.600 | 5 | −985.83498 | 1.296 | 0.3872 |
| VASP | r2scan+rvv10 (spin, charge -1) | 600 | Cu15Ni16Fe16O48 | 10.600 | 5 | −985.65022 | 1.322 | 1.0995 |
| VASP | r2scan+rvv10 (spin, charge -1) | 600 | Cu15Ni16Fe16O48 | 10.600 | 5 | −985.83543 | 1.255 | 0.3307 |
| VASP | r2scan+rvv10 (spin, charge -1) | 600 | Cu15Ni16Fe16O48 | 10.600 | 5 | −985.80336 | 1.323 | 0.6993 |
| VASP | r2scan+rvv10 (spin, charge -1) | 600 | Cu15Ni16Fe16O48 | 10.600 | 5 | −985.85025 | 1.290 | 0.1929 |
| VASP | r2scan+rvv10 (spin, charge -1) | 600 | Cu15Ni16Fe16O48 | 10.600 | 5 | −984.82971 | 0.218 | 0.9878 |
| VASP | r2scan+rvv10 (spin, charge -1) | 600 | Cu15Ni16Fe16O48 | 10.600 | 5 | −985.04237 | 0.373 | 1.3642 |
| VASP | r2scan+rvv10 (spin, charge -1) | 600 | Cu15Ni16Fe16O48 | 10.600 | 5 | −985.03428 | 0.184 | 0.5873 |
| VASP | r2scan+rvv10 (spin, charge -1) | 600 | Cu15Ni16Fe16O48 | 10.600 | 5 | −985.10083 | 0.125 | 0.4069 |
| VASP | r2scan+rvv10 (spin, charge -1) | 600 | Cu15Ni16Fe16O48 | 10.600 | 5 | −985.07988 | 0.183 | 0.3806 |
| VASP | r2scan+rvv10 (spin, charge -1) | 600 | Cu15Ni16Fe16O48 | 10.600 | 5 | −985.09007 | 0.206 | 0.3009 |
| VASP | r2scan+rvv10 (spin, charge -1) | 600 | Cu15Ni16Fe16O48 | 10.600 | 5 | −985.08123 | 0.188 | 0.7374 |
| VASP | r2scan+rvv10 (spin, charge -1) | 600 | Cu15Ni16Fe16O48 | 10.600 | 5 | −985.05079 | 0.261 | 0.4296 |
| VASP | r2scan+rvv10 (spin, charge -1) | 600 | Cu15Ni16Fe16O48 | 10.600 | 5 | −984.90693 | 0.101 | 0.9685 |
| VASP | r2scan+rvv10 (spin, charge -1) | 600 | Cu15Ni16Fe16O48 | 10.600 | 5 | −984.88958 | 0.039 | 0.9706 |
| VASP | r2scan+rvv10 (spin, charge -1) | 600 | Cu15Ni16Fe16O48 | 10.600 | 5 | −985.01025 | 0.324 | 0.5370 |
